# Phonons of ZnSe in DFT: NaZn2AsSe

Calculated with VASP (r²SCAN+rVV10) and phonopy.

## The displacements

| Run | Atom | Displacement (Å) | Energy above the undisplaced cell (meV) | Restoring force over displacement (eV/Å²) | Electronic steps |
| --- | --- | --- | --- | --- | --- |
| 1 | Zn 1 | 0.0107 0.0053 0.0160 | 1.29 | 6.238 | 15 |
| 2 | Se 21 | 0.0107 0.0053 0.0160 | 1.82 | 9.104 | 14 |
| 3 | Zn 1 | −0.0107 −0.0053 −0.0160 | 1.33 | 6.560 | 15 |
| 4 | Se 21 | −0.0107 −0.0053 −0.0160 | 1.78 | 8.799 | 12 |

## The run that the report quotes

```
DAV:   8    -0.486166801829E+03    0.12387E-03   -0.25077E-04  5624   0.489E-01    0.200E-02
DAV:   9    -0.486166754019E+03    0.47810E-04   -0.20865E-04  6288   0.380E-01    0.590E-03
DAV:  10    -0.486166767864E+03   -0.13846E-04   -0.12910E-04  4256   0.135E-01    0.594E-03
DAV:  11    -0.486166763879E+03    0.39859E-05   -0.17267E-05  3352   0.143E-01    0.594E-03
DAV:  12    -0.486166757960E+03    0.59186E-05   -0.21272E-06  2688   0.405E-02    0.381E-03
DAV:  13    -0.486166754972E+03    0.29875E-05   -0.22464E-06  2360   0.818E-02    0.119E-03
DAV:  14    -0.486166755800E+03   -0.82754E-06   -0.17173E-06  2280   0.407E-02 
   1 F= -.48616676E+03 E0= -.48616676E+03  d E =-.197349E-17
```

```
  FREE ENERGIE OF THE ION-ELECTRON SYSTEM (eV)
  ---------------------------------------------------
  free  energy   TOTEN  =      -486.1667558000 eV

  energy  without entropy=     -486.1667558000  energy(sigma->0) =     -486.16675580
 POSITION                                       TOTAL-FORCE (eV/Angst)
 -----------------------------------------------------------------------------------
     -1.41314     -4.23943      7.06572         0.049624      0.039101      0.044827
     -7.06572     -4.23943      1.41314        -0.003889      0.002366     -0.002801
     -7.06572     -1.41314      4.23943         0.003189      0.005957      0.001902
     -4.23943      4.23943      7.06572         0.002967      0.001600     -0.002253
     -4.23943     -4.23943      4.23943         0.025038     -0.022626      0.026460
     -4.23943     -1.41314      7.06572        -0.003302     -0.002311      0.005794
     -7.06572      1.41314      1.41314        -0.014209      0.012847      0.022694
     -4.23943      1.41314      4.23943        -0.001707      0.000946      0.000700
     -1.41314      1.41314      7.06572        -0.001224      0.001266     -0.006501
     -4.23943     -1.41314      1.41314         0.002000     -0.003762     -0.001520
      1.41314     -1.41314      7.06572        -0.003077     -0.001820      0.002239
     -7.06572      4.23943     -1.41314         0.000523     -0.000574     -0.000973
     -1.41314     -1.41314      4.23943         0.004276      0.003283      0.005319
     -4.23943      4.23943      1.41314        -0.004469      0.002606     -0.004074
     -1.41314      4.23943      4.23943         0.003804     -0.004932     -0.001253
      1.41314      4.23943      7.06572         0.004507      0.005082      0.000454
     -1.41314      1.41314      1.41314        -0.006033     -0.001938      0.005274
     -1.41314      9.89201      4.23943        -0.003532      0.002199     -0.007050
     -4.23943      7.06572     -1.41314         0.004213     -0.006673     -0.001882
      1.41314      1.41314      4.23943         0.003724      0.001502      0.004685
     -2.81560     -5.64723      5.66861        -0.098099     -0.051709     -0.144462
     -2.82629     -2.82629      8.47886         0.002733      0.007198      0.008426
     -2.82629      5.65258      0.00000         0.000361      0.000137      0.000760
     -5.65258      2.82629      5.65258         0.010335      0.002503      0.010093
     -5.65258     -5.65258      2.82629         0.010559     -0.001838      0.010476
      0.00000      5.65258      2.82629         0.000546     -0.001460      0.000869
     -8.47886      0.00000      0.00000        -0.000874      0.008983      0.009907
     -5.65258     -0.00000      2.82629         0.003512     -0.003832     -0.000434
     -2.82629      0.00000      5.65258         0.000190      0.000777      0.000614
      0.00000     -0.00000      8.47886        -0.000223      0.000312      0.000689
      0.00000     -2.82629      5.65258         0.004422      0.004773      0.000814
     -2.82629      5.65258      5.65258         0.000382     -0.000056      0.001012
     -2.82629     -2.82629      2.82629         0.002118     -0.003012      0.002318
     -5.65258      2.82629      0.00000        -0.002330      0.000250      0.000963
     -2.82629      2.82629      2.82629         0.000488      0.000224     -0.000391
      0.00000      2.82629      5.65258        -0.003230     -0.000641      0.002045
     -2.82629      0.00000      0.00000         0.000301      0.000052      0.000884
     -2.82629      8.47886      2.82629        -0.000631     -0.004896      0.004218
     -0.00000      8.47886      5.65258        -0.000139      0.000459      0.000654
     -0.00000     -0.00000      2.82629         0.007157      0.007657     -0.001495
 -----------------------------------------------------------------------------------
    total drift:                                0.000116      0.000328     -0.000208
```

## Frequencies at the wave vectors that the supercell holds, in THz

These come from a first analysis of the same forces, which didn't restore the crystal's symmetry, and differ slightly from the report's.

(0.100, −0.050, −0.350): 1.72 2.14 4.41 6.27 6.34 6.81

(−0.400, −0.300, −0.100): 2.01 2.19 4.11 6.30 6.34 6.95

(0.000, 0.500, 0.500): 2.10 2.10 5.91 6.05 6.41 6.41

(−0.400, 0.200, 0.400): 2.35 2.73 4.93 5.99 6.40 6.78

(0.500, −0.250, 0.250): 2.49 2.84 5.45 5.47 6.46 6.79

Further known sources of error: the phonons' missing dipole–dipole term.
